# HSE06 under pressure for S2: Ga2Sb5F21

Its self-consistent runs, the preliminary ones and those for corrections included. Energies and band edges depend on the cutoff and k-points, and different programs and functionals share no zero. A gap that is reported also takes in k-points off these meshes
| Program | Functional | Cutoff (eV) | Cell | Å³/atom | k-points | Energy (eV) | Band edges on its mesh (eV) | Pressure (GPa) | Largest force (eV/Å) |
| --- | --- | --- | --- | --- | --- | --- | --- | --- | --- |
| Our DFT code | r2scan+rvv10 | 500 | Ga2Sb5F21 | 14.292 | 50 | −57072.74683 | 3.3127 8.4268 | −0.197 | 0.0013 |
| Our DFT code | r2scan+rvv10 | 500 | Ga2Sb5F21 | 14.436 | 50 | −57072.73687 | 3.1673 8.2953 | −0.471 | 0.0015 |
| Our DFT code | r2scan+rvv10 | 500 | Ga2Sb5F21 | 14.436 | 50 | −57072.73430 | 3.1709 8.2830 | −0.508 | 0.0017 |
| Our DFT code | r2scan+rvv10 | 500 | Ga2Sb5F21 | 14.436 | 50 | −57072.73696 | 3.1743 8.2988 | −0.448 | 0.0016 |
| Our DFT code | r2scan+rvv10 | 500 | Ga2Sb5F21 | 14.292 | 50 | −57072.73784 | 3.3151 8.4344 | −0.160 | 0.0012 |
| Our DFT code | r2scan+rvv10 | 500 | Ga2Sb5F21 | 14.292 | 50 | −57072.73924 | 3.3314 8.4213 | −0.173 | 0.0014 |
| Our DFT code | r2scan+rvv10 | 500 | Ga2Sb5F21 | 14.292 | 50 | −57072.74541 | 3.3197 8.4269 | −0.171 | 0.0019 |
| Our DFT code | r2scan+rvv10 | 500 | Ga2Sb5F21 | 14.009 | 50 | −57072.74370 | 3.5999 8.6917 | 0.383 | 0.0016 |
| Our DFT code | r2scan+rvv10 | 500 | Ga2Sb5F21 | 14.581 | 50 | −57072.72248 | 3.0367 8.1642 | −0.708 | 0.0018 |
| Our DFT code | r2scan+rvv10 | 500 | Ga2Sb5F21 | 14.009 | 50 | −57072.74392 | 3.5999 8.6911 | 0.381 | 0.0012 |
| Our DFT code | r2scan+rvv10 | 500 | Ga2Sb5F21 | 14.581 | 50 | −57072.72225 | 3.0368 8.1645 | −0.708 | 0.0019 |
| Our DFT code | hse06 | 500 | Ga2Sb5F21 | 14.292 | 10 | −56989.49229 | 2.7701 8.8070 |  |  |
| Our DFT code | r2scan+rvv10 | 500 | Ga2Sb5F21 | 14.009 | 19 | −57072.74390 | 3.5999 8.6911 |  |  |
| Our DFT code | r2scan+rvv10 | 500 | Ga2Sb5F21 | 14.292 | 16 | −57072.74684 | 3.2868 8.4268 |  |  |
| Our DFT code | r2scan+rvv10 | 500 | Ga2Sb5F21 | 14.581 | 13 | −57072.72230 | 3.0331 8.1903 |  |  |
| Our DFT code | hse06 | 500 | Ga2Sb5F21 | 14.009 | 10 | −56989.37325 | 3.0442 9.1008 |  |  |
| Our DFT code | hse06 | 500 | Ga2Sb5F21 | 14.292 | 10 | −56989.50818 | 2.7566 8.8364 |  |  |
| Our DFT code | hse06 | 500 | Ga2Sb5F21 | 14.581 | 10 | −56989.61423 | 2.4818 8.5723 |  |  |
